# Searches of neighbouring compositions: KTl2Zn12Ag6Au3F36

DFT here is VASP in r²SCAN+rVV10. “The potential” is a learned interatomic potential.

KTlAgF5, as DFT relaxed it:
P21/c; a 6.393, b 10.147, c 9.292, α 90.0, β 130.2, γ 90.0
K 4e 0.040 0.835 0.992
Tl 4e 0.316 0.504 0.244
Ag 4e 0.461 0.175 0.500
F 4e 0.133 0.823 0.754
F 4e 0.303 0.425 0.467
F 4e 0.890 0.418 0.049
F 4e 0.581 0.703 0.749
F 4e 0.358 0.489 0.775
K has 9 F at 2.62–3.05 Å; Tl has 7 F at 2.14–2.28 Å; Ag has 7 F at 2.41–2.68 Å.

The relaxation of KTlAgF5 on the coarser k-mesh, printed by the script:
step   energy/eV  volume/Å³  force/(eV/Å)  pressure/GPa  cycles
   1  -442.31194    463.894        0.4652         1.811       8
   2  -442.29885     454.67        0.4747         2.783      11
   3  -442.47922     460.89        0.0501          0.14      12
   4  -442.48164    460.555        0.0108         0.021      11

VASP's OSZICAR for KTlAgF5, on the final 4×3×3 k-mesh:
       N       E                     dE             d eps       ncg     rms          rms(c)
DAV:   1    -0.442597848049E+03   -0.44260E+03   -0.61253E+00  7384   0.155E+01    0.257E+00
DAV:   2    -0.442490533764E+03    0.10731E+00   -0.60750E-01  9544   0.591E+00    0.146E+00
DAV:   3    -0.442483057518E+03    0.74762E-02   -0.76261E-02  9304   0.175E+00    0.876E-01
DAV:   4    -0.442482793732E+03    0.26379E-03   -0.15950E-02  9256   0.113E+00    0.267E-01
DAV:   5    -0.442481579381E+03    0.12144E-02   -0.55509E-03 10152   0.526E-01    0.118E-01
DAV:   6    -0.442481664104E+03   -0.84723E-04   -0.71572E-04  9360   0.148E-01    0.821E-02
DAV:   7    -0.442481645995E+03    0.18110E-04   -0.22550E-04  8080   0.124E-01    0.378E-02
DAV:   8    -0.442481651793E+03   -0.57980E-05   -0.15754E-05  3952   0.449E-02
   1 F= -.44248165E+03 E0= -.44248165E+03  d E =-.281014E-54

TlAgF4, as DFT relaxed it:
Cc; a 7.301, b 12.290, c 7.861, α 90.0, β 116.2, γ 90.0
Tl 4a 0.283 0.013 0.071
Tl 4a 0.434 0.243 0.367
Ag 4a 0.443 0.259 0.878
Ag 4a 0.797 0.010 0.128
F 4a 0.142 0.860 0.689
F 4a 0.443 0.004 0.387
F 4a 0.732 0.145 0.895
F 4a 0.129 0.871 0.325
F 4a 0.354 0.161 0.586
F 4a 0.740 0.816 0.054
F 4a 0.523 0.855 0.673
F 4a 0.479 0.551 0.446
Tl has 7 F at 2.10–2.41 Å; Ag has 6 or 7 F at 2.31–2.78 Å (uncounted ones from 2.80).

The relaxation of TlAgF4 on the coarser k-mesh, printed by the script:
step   energy/eV  volume/Å³  force/(eV/Å)  pressure/GPa  cycles
   1  -372.70591    318.542        0.6207         2.785       9
   2  -372.71699    312.207        0.6247         3.915      13
   3  -372.89488    315.031        0.1585         0.259      12
   4  -372.91006     317.26        0.0866        -0.245      11
   5   -372.9256     316.59        0.0299         0.027      11

VASP's OSZICAR for TlAgF4, on the final 4×4×4 k-mesh:
       N       E                     dE             d eps       ncg     rms          rms(c)
DAV:   1    -0.373085514245E+03   -0.37309E+03   -0.51361E+00 10284   0.172E+01    0.275E+00
DAV:   2    -0.372941725081E+03    0.14379E+00   -0.55578E-01 12448   0.670E+00    0.123E+00
DAV:   3    -0.372934156572E+03    0.75685E-02   -0.76577E-02 11672   0.199E+00    0.597E-01
DAV:   4    -0.372933639269E+03    0.51730E-03   -0.11345E-02 10968   0.108E+00    0.160E-01
DAV:   5    -0.372933364434E+03    0.27484E-03   -0.31534E-03 14168   0.472E-01    0.500E-02
DAV:   6    -0.372933384035E+03   -0.19601E-04   -0.25256E-04 11592   0.127E-01    0.225E-02
DAV:   7    -0.372933389451E+03   -0.54158E-05   -0.15784E-05  5856   0.489E-02
   1 F= -.37293339E+03 E0= -.37293338E+03  d E =-.156576E-04

TlZnAgF6, as DFT relaxed it:
P-1; a 6.383, b 6.585, c 6.638, α 61.4, β 75.4, γ 76.0
Tl 2i 0.256 0.995 0.219
Zn 2i 0.186 0.284 0.573
Ag 2i 0.690 0.413 0.146
F 2i 0.779 0.682 0.750
F 2i 0.434 0.817 0.005
F 2i 0.106 0.964 0.672
F 2i 0.865 0.745 0.110
F 2i 0.151 0.637 0.432
F 2i 0.506 0.206 0.543
Tl has 7 F at 2.18–2.36 Å; Zn has 6 F at 1.97–2.09 Å; Ag has 6 F at 2.38–2.63 Å.

The relaxation of TlZnAgF6 on the coarser k-mesh, printed by the script:
step   energy/eV  volume/Å³  force/(eV/Å)  pressure/GPa  cycles
   1  -230.09057    235.403        0.5016          2.08       9
   2  -230.07842    230.717        0.5114         3.416      13
   3  -230.20486    234.632        0.0609         0.058      14
   4  -230.20619    234.592        0.0369         0.075      11
   5  -230.20789    234.633        0.0089         0.128      11

VASP's OSZICAR for TlZnAgF6, on the final 4×4×4 k-mesh:
       N       E                     dE             d eps       ncg     rms          rms(c)
DAV:   1    -0.230261041692E+03   -0.23026E+03   -0.32437E+00 11952   0.194E+01    0.187E+00
DAV:   2    -0.230210127450E+03    0.50914E-01   -0.36749E-01 13176   0.146E+01    0.838E-01
DAV:   3    -0.230208669021E+03    0.14584E-02   -0.42963E-02 13632   0.243E+00    0.427E-01
DAV:   4    -0.230208240755E+03    0.42827E-03   -0.50108E-03 14912   0.116E+00    0.132E-01
DAV:   5    -0.230207970475E+03    0.27028E-03   -0.61808E-04 14080   0.553E-01    0.279E-02
DAV:   6    -0.230207954431E+03    0.16044E-04   -0.15258E-04 14384   0.191E-01    0.141E-02
DAV:   7    -0.230207960427E+03   -0.59961E-05   -0.14916E-05  6856   0.526E-02    0.540E-03
DAV:   8    -0.230207960090E+03    0.33734E-06   -0.38265E-06  5752   0.252E-02
   1 F= -.23020796E+03 E0= -.23020796E+03  d E =-.651924E-14

K2TlF5, as DFT relaxed it:
Pnma; a 10.453, b 7.249, c 6.474, α 90.0, β 90.0, γ 90.0
K 8d 0.169 0.506 0.450
Tl 4c 0.497 0.250 0.434
F 4c 0.489 0.250 0.097
F 8d 0.426 0.960 0.338
F 4c 0.197 0.250 0.157
F 4c 0.327 0.250 0.621
K has 8 F at 2.61–2.79 Å; Tl has 7 F at 2.14–2.31 Å.

The relaxation of K2TlF5 on the coarser k-mesh, printed by the script:
step   energy/eV  volume/Å³  force/(eV/Å)  pressure/GPa  cycles
   1  -416.09399    502.843        0.0588        -0.944       9
   2  -416.13079    492.848        0.0561        -0.118      13
   3  -416.13821    490.554        0.0061         0.061      10

VASP's OSZICAR for K2TlF5, on the final 4×3×3 k-mesh:
       N       E                     dE             d eps       ncg     rms          rms(c)
DAV:   1    -0.416140121771E+03   -0.41614E+03   -0.57184E+00  5648   0.185E+01    0.209E+00
DAV:   2    -0.416133007793E+03    0.71140E-02   -0.47162E-01  6248   0.641E+00    0.161E+00
DAV:   3    -0.416140609778E+03   -0.76020E-02   -0.91302E-02  6992   0.138E+00    0.968E-01
DAV:   4    -0.416140750236E+03   -0.14046E-03   -0.13750E-02  7440   0.716E-01    0.278E-01
DAV:   5    -0.416140667697E+03    0.82539E-04   -0.17098E-03  6888   0.392E-01    0.133E-01
DAV:   6    -0.416140710274E+03   -0.42577E-04   -0.10740E-03  7352   0.199E-01    0.112E-01
DAV:   7    -0.416140695018E+03    0.15256E-04   -0.21912E-04  6368   0.138E-01    0.229E-02
DAV:   8    -0.416140690069E+03    0.49490E-05   -0.10764E-05  3416   0.352E-02
   1 F= -.41614069E+03 E0= -.41614069E+03  d E =-.162577E-26

TlF3, as DFT relaxed it:
Pnma; a 5.941, b 6.969, c 4.736, α 90.0, β 90.0, γ 90.0
Tl 4c 0.130 0.750 0.959
F 8d 0.665 0.434 0.347
F 4c 0.032 0.250 0.623
Tl has 8 F at 2.15–2.40 Å.

The relaxation of TlF3 on the coarser k-mesh, printed by the script:
step   energy/eV  volume/Å³  force/(eV/Å)  pressure/GPa  cycles
   1  -276.90221    199.849        0.0712        -0.663       8
   2  -276.91599    195.868        0.0737          0.75      11
   3  -276.92372    195.973         0.014          0.12      11
   4   -276.9241    196.103        0.0031        -0.013      11

VASP's OSZICAR for TlF3, on the final 5×4×4 k-mesh:
       N       E                     dE             d eps       ncg     rms          rms(c)
DAV:   1    -0.276950557772E+03   -0.27695E+03   -0.27276E+00  6368   0.184E+01    0.162E+00
DAV:   2    -0.276926345522E+03    0.24212E-01   -0.25274E-01  8032   0.414E+00    0.791E-01
DAV:   3    -0.276926490992E+03   -0.14547E-03   -0.31124E-02  7770   0.162E+00    0.365E-01
DAV:   4    -0.276926967963E+03   -0.47697E-03   -0.46305E-03  7920   0.912E-01    0.107E-01
DAV:   5    -0.276926756808E+03    0.21116E-03   -0.69291E-04  9312   0.344E-01    0.272E-02
DAV:   6    -0.276926767352E+03   -0.10545E-04   -0.96768E-05  8032   0.949E-02    0.103E-02
DAV:   7    -0.276926772716E+03   -0.53638E-05   -0.60622E-06  3688   0.400E-02    0.597E-03
DAV:   8    -0.276926773433E+03   -0.71667E-06   -0.13409E-06  3520   0.183E-02
   1 F= -.27692677E+03 E0= -.27692677E+03  d E =-.191295E-73

TlZnF3, as DFT relaxed it:
Pm-3m; a 4.102, b 4.102, c 4.102, α 90.0, β 90.0, γ 90.0
Tl 1a 0.000 0.000 0.000
Zn 1b 0.500 0.500 0.500
F 3c 0.500 0.000 0.500
Tl has 12 F at 2.90 Å; Zn has 6 F at 2.05 Å.

The relaxation of TlZnF3 on the coarser k-mesh, printed by the script:
step  energy/eV  volume/Å³  force/(eV/Å)  pressure/GPa  cycles
   1   -81.3992     69.748             0        -0.931       9
   2  -81.40161     69.043             0         0.021      12

VASP's OSZICAR for TlZnF3, on the final 6×6×6 k-mesh:
       N       E                     dE             d eps       ncg     rms          rms(c)
DAV:   1    -0.814396581997E+02   -0.81440E+02   -0.75231E-01  3008   0.191E+01    0.124E+00
DAV:   2    -0.814029942471E+02    0.36664E-01   -0.15445E-01  3056   0.110E+01    0.281E-01
DAV:   3    -0.814025597483E+02    0.43450E-03   -0.48101E-03  3072   0.804E-01    0.168E-01
DAV:   4    -0.814021716184E+02    0.38813E-03   -0.47340E-04  3200   0.503E-01    0.317E-02
DAV:   5    -0.814021355523E+02    0.36066E-04   -0.71533E-05  3120   0.171E-01    0.157E-02
DAV:   6    -0.814021169449E+02    0.18607E-04   -0.81771E-06  3152   0.609E-02    0.476E-03
DAV:   7    -0.814021180551E+02   -0.11102E-05   -0.20248E-06  2336   0.437E-02
   1 F= -.81402118E+02 E0= -.81402118E+02  d E =-.906824-108

ZnAg2F4, as DFT relaxed it:
Pbam; a 6.220, b 9.329, c 3.089, α 90.0, β 90.0, γ 90.0
Zn 2a 0.000 0.000 0.000
Ag 4h 0.547 0.154 0.500
F 4g 0.846 0.186 0.000
F 4h 0.192 0.066 0.500
Zn has 6 F at 1.98–2.05 Å; Ag has 7 F at 2.36–2.76 Å.

The relaxation of ZnAg2F4 on the coarser k-mesh, printed by the script:
step   energy/eV  volume/Å³  force/(eV/Å)  pressure/GPa  cycles
   1  -139.58026    185.495        0.0686        -1.514       7
   2  -139.61526    181.778        0.0689        -0.568      13
   3  -139.63137    179.329        0.0281        -0.093      13
   4   -139.6314    178.942        0.0225         0.244      11
   5  -139.63214    179.252        0.0091         0.131      12

VASP's OSZICAR for ZnAg2F4, on the final 8×4×3 k-mesh:
       N       E                     dE             d eps       ncg     rms          rms(c)
DAV:   1    -0.139696902256E+03   -0.13970E+03   -0.31251E+00  8916   0.152E+01    0.194E+00
DAV:   2    -0.139636713253E+03    0.60189E-01   -0.25228E-01  9760   0.115E+01    0.898E-01
DAV:   3    -0.139634270779E+03    0.24425E-02   -0.45087E-02 10828   0.273E+00    0.448E-01
DAV:   4    -0.139633208961E+03    0.10618E-02   -0.47919E-03  8960   0.841E-01    0.138E-01
DAV:   5    -0.139632837913E+03    0.37105E-03   -0.75954E-04 11220   0.451E-01    0.213E-02
DAV:   6    -0.139632860089E+03   -0.22177E-04   -0.10034E-04 10352   0.128E-01    0.153E-02
DAV:   7    -0.139632854308E+03    0.57817E-05   -0.99869E-06  5776   0.564E-02    0.612E-03
DAV:   8    -0.139632850856E+03    0.34516E-05   -0.34811E-06  4104   0.497E-02
   1 F= -.13963285E+03 E0= -.13963285E+03  d E =-.117421E-18

KZnF3, as DFT relaxed it:
Pm-3m; a 4.032, b 4.032, c 4.032, α 90.0, β 90.0, γ 90.0
K 1a 0.000 0.000 0.000
Zn 1b 0.500 0.500 0.500
F 3c 0.000 0.500 0.500
K has 12 F at 2.85 Å; Zn has 6 F at 2.02 Å.

The relaxation of KZnF3 on the coarser k-mesh, printed by the script:
step  energy/eV  volume/Å³  force/(eV/Å)  pressure/GPa  cycles
   1  -39.42423     66.034             0        -0.708       8
   2  -39.42586     65.527             0        -0.048      12

VASP's OSZICAR for KZnF3, on the final 6×6×6 k-mesh:
       N       E                     dE             d eps       ncg     rms          rms(c)
DAV:   1    -0.394516787270E+02   -0.39452E+02   -0.63454E-01  2720   0.157E+01    0.131E+00
DAV:   2    -0.394265227565E+02    0.25156E-01   -0.10884E-01  3008   0.100E+01    0.526E-01
DAV:   3    -0.394264749084E+02    0.47848E-04   -0.34799E-03  3008   0.572E-01    0.197E-01
DAV:   4    -0.394261663693E+02    0.30854E-03   -0.12175E-04  3120   0.239E-01    0.829E-02
DAV:   5    -0.394259174378E+02    0.24893E-03   -0.46548E-05  2912   0.602E-02    0.332E-02
DAV:   6    -0.394258854790E+02    0.31959E-04   -0.16979E-06  2288   0.403E-02    0.101E-02
DAV:   7    -0.394258797594E+02    0.57195E-05   -0.79284E-07  2048   0.243E-02    0.231E-03
DAV:   8    -0.394258805657E+02   -0.80621E-06   -0.36618E-07  1712   0.983E-03
   1 F= -.39425881E+02 E0= -.39425881E+02  d E =-.277065E-17

The lowest states of the two searches for TlAg2F5, in the potential:
group  atoms  Å³/atom  meV/atom
Pnma      32    13.55       0.0
Pnma      32    13.55       0.0
Cmc21     32    13.61       3.2
Cmc21     32    13.61       3.2
Pnma      32    13.67       6.4
P21/c     32    13.67       6.4
Pm        32    13.69      13.3
Pm        32    13.70      13.3
P1        32    13.61      17.0
P1        32    13.60      17.3
P1        32    13.60      17.3
Pmc21     16    13.80      19.8

The lowest of them:
Pnma; a 10.008, b 6.997, c 6.192, α 90.0, β 90.0, γ 90.0
Tl 4c 0.495 0.750 0.072
Ag 8d 0.830 0.504 0.959
F 4c 0.298 0.250 0.825
F 8d 0.917 0.461 0.342
F 4c 0.326 0.750 0.867
F 4c 0.987 0.750 0.079
Tl has 7 F at 2.11–2.23 Å; Ag has 8 F at 2.44–2.65 Å.

The lowest states of the two searches for ZnAgF3, in the potential:
group  atoms  Å³/atom  meV/atom
Pnma      20    12.25       0.0
Pnma      20    12.25       0.0
Imma      10    12.26       0.6
Imma      10    12.26       0.6
R-3c      10    12.28       1.8
C2        60    12.26       2.4
Immm      60    12.26       3.5
Immm      60    12.26       3.5
P31       45    12.27       3.9
P1        45    12.27       4.2
C2/m      60    12.30       8.9
P1        45    12.27      11.0

The lowest of them:
Pnma; a 5.596, b 7.866, c 5.565, α 90.0, β 90.0, γ 90.0
Zn 4a 0.500 0.000 0.500
Ag 4c 0.530 0.250 0.993
F 8d 0.784 0.042 0.715
F 4c 0.017 0.750 0.919
Zn has 6 F at 2.02 Å; Ag has 8 F at 2.39–2.81 Å.

The lowest states of the two searches for TlAgF4, in the potential:
group  atoms  Å³/atom  meV/atom
Cc        24    13.27       0.0
P21       12    14.03       2.8
P21       12    14.03       2.8
C2        24    14.40       3.0
P21/c     24    13.10       3.7
P21/c     24    13.10       3.7
P21/c     24    13.21       4.0
R-3m       6    14.05       4.2
R-3m       6    14.05       4.2
P1        24    14.06       5.5
P1        24    14.05       5.5
P21/c     24    12.80       6.0

The lowest of them:
Cc; a 7.384, b 12.379, c 7.816, α 90.0, β 116.9, γ 90.0
Tl 4a 0.280 0.015 0.065
Tl 4a 0.432 0.240 0.367
Ag 4a 0.444 0.256 0.879
Ag 4a 0.798 0.005 0.119
F 4a 0.152 0.863 0.692
F 4a 0.433 0.994 0.381
F 4a 0.742 0.153 0.910
F 4a 0.618 0.368 0.328
F 4a 0.366 0.153 0.585
F 4a 0.735 0.814 0.056
F 4a 0.514 0.857 0.676
F 4a 0.487 0.554 0.442
Tl has 7 F at 2.07–2.38 Å; Ag has 6 F at 2.35–2.76 Å.

The lowest of them:
P21/c; a 12.294, b 4.782, c 5.711, α 90.0, β 100.1, γ 90.0
Tl 4e 0.645 0.966 0.927
Zn 4e 0.897 0.478 0.800
F 4e 0.954 0.691 0.119
F 4e 0.541 0.841 0.180
F 4e 0.749 0.822 0.259
F 4e 0.641 0.130 0.584
F 4e 0.829 0.327 0.481
Tl has 8 F at 2.10–2.44 Å; Zn has 6 F at 1.98–2.09 Å.

The lowest states of the two searches for TlZnAgF6, in the potential:
group  atoms  Å³/atom  meV/atom
P-1       18    13.08       0.0
P-1       18    13.08       0.0
P-1       18    12.92       5.6
P-1       18    12.92       5.6
P1        18    12.77       5.8
P-1       18    12.81       6.7
P-1       18    13.72      13.7
P-1       18    13.72      13.7
P-1       18    12.81      14.1
P1        18    12.91      14.1
P1        18    12.88      15.8
P1        18    13.22      17.8

The lowest of them:
P-1; a 6.380, b 6.562, c 6.708, α 60.8, β 75.7, γ 76.6
Tl 2i 0.261 0.992 0.212
Zn 2i 0.190 0.282 0.569
Ag 2i 0.702 0.406 0.146
F 2i 0.771 0.697 0.746
F 2i 0.433 0.818 0.007
F 2i 0.093 0.966 0.686
F 2i 0.850 0.746 0.115
F 2i 0.151 0.637 0.427
F 2i 0.511 0.200 0.548
Tl has 7 F at 2.15–2.33 Å; Zn has 6 F at 1.98–2.11 Å; Ag has 6 F at 2.35–2.70 Å.

The lowest states of the two searches for KTlZnF6, in the potential:
group  atoms  Å³/atom  meV/atom
P-1       18    13.64       0.0
P-1       18    13.65       0.0
P1        36    13.46       5.1
P1        54    13.45       6.6
P1        18    13.30       8.3
P1        18    13.30       8.3
P1        36    13.39       8.8
P-1       18    13.26      10.0
P-1       18    13.49      10.2
P1        18    13.39      10.7
P1        36    13.45      10.8
P1        36    13.48      11.9

The lowest of them:
P-1; a 6.357, b 6.715, c 6.755, α 62.3, β 76.5, γ 76.4
K 2i 0.704 0.906 0.164
Tl 2i 0.262 0.492 0.206
Zn 2i 0.178 0.783 0.570
F 2i 0.773 0.208 0.739
F 2i 0.500 0.313 0.430
F 2i 0.868 0.260 0.108
F 2i 0.438 0.316 0.011
F 2i 0.839 0.875 0.561
F 2i 0.919 0.519 0.320
K has 7 F at 2.49–2.90 Å; Tl has 7 F at 2.13–2.37 Å; Zn has 6 F at 1.99–2.11 Å.

The lowest of them:
P1; a 7.688, b 9.146, c 12.508, α 103.0, β 97.9, γ 105.3
Tl 0.405 0.806 0.000
Tl 0.584 0.207 0.000
Tl 0.862 0.643 0.987
Tl 0.120 0.383 0.015
Tl 0.735 0.143 0.670
Tl 0.922 0.536 0.663
Tl 0.193 0.977 0.651
Tl 0.455 0.717 0.684
Tl 0.084 0.458 0.334
Tl 0.267 0.855 0.331
Tl 0.553 0.283 0.318
Tl 0.813 0.024 0.349
Zn 0.423 0.367 0.788
Zn 0.573 0.637 0.215
Zn 0.754 0.712 0.462
Zn 0.907 0.957 0.876
Zn 0.100 0.033 0.119
Zn 0.253 0.292 0.540
F 0.307 0.582 0.140
F 0.903 0.187 0.911
F 0.104 0.802 0.100
F 0.682 0.424 0.873
F 0.561 0.411 0.193
F 0.637 0.639 0.067
F 0.432 0.592 0.811
F 0.332 0.349 0.930
F 0.842 0.913 0.023
F 0.160 0.032 0.969
F 0.907 0.472 0.083
F 0.078 0.545 0.918
F 0.638 0.915 0.811
F 0.245 0.520 0.573
F 0.428 0.136 0.770
F 0.018 0.758 0.536
F 0.868 0.723 0.838
F 0.966 0.975 0.729
F 0.797 0.947 0.499
F 0.671 0.682 0.603
F 0.172 0.247 0.684
F 0.499 0.366 0.641
F 0.233 0.801 0.745
F 0.419 0.883 0.589
F 0.990 0.244 0.461
F 0.573 0.868 0.232
F 0.763 0.484 0.425
F 0.368 0.086 0.191
F 0.215 0.058 0.504
F 0.336 0.319 0.398
F 0.113 0.261 0.144
F 0.036 0.027 0.267
F 0.506 0.643 0.365
F 0.829 0.757 0.315
F 0.592 0.121 0.415
F 0.770 0.198 0.254
Tl has 6 to 10 F at 2.11–3.27 Å (uncounted ones from 3.16); Zn has 6 F at 1.97–2.09 Å.

The lowest states of the two searches for KTlAg2F6, in the potential:
group  atoms  Å³/atom  meV/atom
P21/c     40    15.78       0.0
P21/c     40    15.77       0.0
P-1       40    16.12       1.5
P-1       40    16.12       1.5
P-1       40    15.71       1.7
P-1       40    15.72       1.7
P-1       60    16.15       1.8
P-1       60    16.15       1.8
P-1       20    16.18       1.9
P-1       20    16.18       1.9
P-1       40    16.03       2.0
P-1       40    15.78       2.9

The lowest of them:
P21/c; a 10.496, b 6.122, c 10.422, α 90.0, β 109.6, γ 90.0
K 4e 0.620 0.538 0.874
Tl 2c 0.000 0.500 0.000
Tl 2b 0.500 0.000 0.000
Ag 4e 0.216 0.483 0.743
Ag 4e 0.152 0.939 0.886
F 4e 0.166 0.712 0.092
F 4e 0.330 0.171 0.859
F 4e 0.587 0.975 0.845
F 4e 0.610 0.295 0.076
F 4e 0.858 0.758 0.971
F 4e 0.025 0.600 0.809
K has 7 F at 2.60–2.83 Å; Tl has 6 F at 2.11–2.18 Å; Ag has 6 F at 2.36–2.79 Å.

The lowest states of the two searches for KTlAgF5, in the potential:
group  atoms  Å³/atom  meV/atom
P21/c     32    14.50       0.0
P21/c     32    14.50       0.0
P1        32    14.43       1.6
P1        32    14.42       1.8
P1        32    14.42       1.8
P1        32    14.44       2.8
P1        32    14.44       2.8
P1        32    14.41       3.0
P1        32    14.41       3.0
P1        32    14.39       3.1
P1        32    14.39       3.1
P1        32    14.41       3.3

The lowest of them:
P21/c; a 6.429, b 10.257, c 9.246, α 90.0, β 130.5, γ 90.0
K 4e 0.035 0.833 0.993
Tl 4e 0.316 0.503 0.245
Ag 4e 0.474 0.174 0.504
F 4e 0.142 0.827 0.759
F 4e 0.307 0.426 0.467
F 4e 0.895 0.419 0.048
F 4e 0.582 0.698 0.750
F 4e 0.365 0.486 0.774
K has 9 F at 2.63–3.13 Å; Tl has 7 F at 2.11–2.26 Å; Ag has 7 F at 2.41–2.73 Å.

The lowest states of the two searches for TlAuF4, in the potential:
group   atoms  Å³/atom  meV/atom
I4/mcm     12    18.14       0.0
I4/mcm     12    18.14       0.0
P-1        12    18.14       0.0
C2/m       12    17.08       0.9
P21/c      24    17.08       0.9
P4/mbm     12    18.09       1.3
P4/mbm     12    18.09       1.3
Immm       12    16.43       4.1
Immm       12    16.42       4.1
P21/c      24    17.11       4.1
P21/c      24    17.10       4.1
P-1        24    17.71       4.6

The lowest of them:
C2/c; a 13.474, b 6.009, c 6.008, α 90.0, β 116.5, γ 90.0
Tl 4e 0.000 0.250 0.250
Au 4c 0.750 0.750 0.000
F 8f 0.861 0.588 0.273
F 8f 0.862 0.089 0.451
Tl has 8 F at 2.80–2.81 Å; Au has 4 F at 1.92 Å.

The lowest states of the two searches for TlAuF2, in the potential:
group  atoms  Å³/atom  meV/atom
P1        48    16.74       0.0
P1        48    16.67       1.5
P1        48    16.85       2.8
P1        48    17.16       2.9
P1        48    16.52       4.9
P1        48    16.92       5.2
P1        32    17.59      27.7
P1        32    17.50      28.8
P1        32    17.79      33.0
P1        32    17.34      33.3
P1        32    17.25      37.4
P1        32    16.22      39.1

The lowest of them:
P1; a 5.498, b 7.811, c 18.751, α 86.9, β 89.3, γ 88.4
Tl 0.186 0.738 0.709
Tl 0.717 0.016 0.565
Tl 0.220 0.594 0.408
Tl 0.723 0.835 0.284
Tl 0.756 0.962 0.808
Tl 0.183 0.631 0.170
Tl 0.710 0.516 0.575
Tl 0.206 0.081 0.404
Tl 0.749 0.352 0.295
Tl 0.249 0.218 0.693
Tl 0.702 0.461 0.796
Tl 0.263 0.150 0.185
Au 0.551 0.793 0.025
Au 0.062 0.359 0.924
Au 0.560 0.372 0.927
Au 0.050 0.150 0.055
Au 0.043 0.796 0.035
Au 0.282 0.681 0.913
Au 0.547 0.153 0.058
Au 0.309 0.032 0.929
Au 0.213 0.886 0.515
Au 0.808 0.040 0.941
Au 0.299 0.481 0.045
Au 0.799 0.479 0.049
F 0.843 0.910 0.381
F 0.021 0.606 0.280
F 0.614 0.591 0.339
F 0.955 0.245 0.622
F 0.354 0.954 0.651
F 0.852 0.898 0.694
F 0.009 0.894 0.204
F 0.540 0.769 0.190
F 0.010 0.690 0.814
F 0.188 0.003 0.775
F 0.613 0.198 0.738
F 0.497 0.740 0.782
F 0.939 0.325 0.396
F 0.084 0.160 0.291
F 0.463 0.282 0.371
F 0.181 0.684 0.593
F 0.449 0.264 0.594
F 0.395 0.496 0.699
F 0.903 0.373 0.191
F 0.416 0.412 0.228
F 0.618 0.107 0.250
F 0.095 0.322 0.788
F 0.354 0.878 0.326
F 0.883 0.550 0.697
Tl has 4 to 8 F at 2.07–2.88 Å (uncounted ones from 2.97); Au has 0 to 2 F at 2.10–3.58 Å (uncounted ones from 2.75); Tl–Au contacts of 2.51–2.63 Å.
Such a cell may have separated into a metal and a compound, so its energy needn't be one phase's.

The lowest of them:
P1; a 5.694, b 5.694, c 13.926, α 89.9, β 90.0, γ 60.0
Tl 0.343 0.311 0.321
Tl 0.010 0.977 0.493
Tl 0.677 0.642 0.665
Zn 0.010 0.977 0.235
Zn 0.344 0.310 0.072
Zn 0.343 0.309 0.580
Zn 0.676 0.644 0.406
Zn 0.678 0.642 0.915
Zn 0.010 0.976 0.752
Ag 0.676 0.644 0.157
Ag 0.343 0.310 0.829
Ag 0.012 0.976 0.993
F 0.586 0.403 0.994
F 0.105 0.211 0.152
F 0.680 0.074 0.153
F 0.346 0.823 0.319
F 0.241 0.649 0.151
F 0.828 0.313 0.320
F 0.856 0.795 0.320
F 0.505 0.481 0.493
F 0.010 0.472 0.494
F 0.674 0.158 0.666
F 0.514 0.977 0.493
F 0.165 0.639 0.667
F 0.193 0.129 0.667
F 0.775 0.881 0.834
F 0.338 0.744 0.836
F 0.015 0.546 0.991
F 0.912 0.306 0.834
F 0.442 0.973 0.995
Tl has 12 F at 2.76–2.94 Å; Zn has 6 F at 2.01–2.04 Å; Ag has 9 F at 2.43–2.88 Å.
